# A search for the voltage window for F2-1: CaCu5P4O16

Its self-consistent runs, the preliminary ones and those for corrections included. Energies and band edges depend on the cutoff and k-points, and different programs and functionals share no zero
| Program | Functional | Cutoff (eV) | Cell | Å³/atom | k-points | Energy (eV) | Pressure (GPa) | Largest force (eV/Å) |
| --- | --- | --- | --- | --- | --- | --- | --- | --- |
| VASP | r2scan+rvv10 (spin) | 500 | Cu3P2O8 | 10.890 | 26 | −117.58937 |  | 0.5190 |
| VASP | r2scan+rvv10 (spin) | 600 | Cu3P2O8 | 10.670 | 26 | −117.64246 | −0.038 | 0.0138 |
| VASP | r2scan+rvv10 (spin) | 600 | Cu3P2O8 | 10.670 | 76 | −117.64260 | −0.022 | 0.0144 |
| VASP | r2scan+rvv10 | 500 | Cu3P2O8 | 10.670 | 38 | −116.55848 |  | 0.3658 |
| VASP | r2scan+rvv10 (spin) | 500 | Cu3P2O8 | 10.670 | 38 | −117.64516 |  | 0.0185 |
| VASP | r2scan+rvv10 (spin) | 500 | Cu3P2O8 | 10.670 | 38 | −117.66843 |  | 0.0794 |
| VASP | r2scan+rvv10 (spin) | 500 | Cu6P4O16 | 10.670 | 22 | −235.34222 |  | 0.0918 |
| VASP | r2scan+rvv10 (spin) | 500 | Cu3P2O8 | 10.670 | 42 | −117.64555 |  | 0.0187 |
| VASP | r2scan+rvv10 (spin) | 500 | Cu6P4O16 | 10.670 | 20 | −235.30884 |  | 0.0985 |
| VASP | r2scan+rvv10 (spin) | 500 | Cu3P2O8 | 10.670 | 38 | −117.64598 |  | 0.0170 |
| VASP | r2scan+rvv10 (spin) | 600 | Cu3P2O8 | 10.670 | 76 | −117.66611 | 0.011 | 0.0824 |
| VASP | r2scan+rvv10 (spin) | 500 | Ca6Cu6P8O32 | 12.328 | 5 | −516.67561 |  | 0.5607 |
| VASP | r2scan+rvv10 (spin) | 600 | Ca6Cu6P8O32 | 12.021 | 4 | −516.92029 | 0.100 | 0.0188 |
| VASP | r2scan+rvv10 | 500 | Ca6Cu6P8O32 | 12.021 | 5 | −514.37500 |  | 0.4960 |
| VASP | r2scan+rvv10 (spin) | 500 | Ca6Cu6P8O32 | 12.021 | 5 | −516.86727 |  | 0.0380 |
| VASP | r2scan+rvv10 (spin) | 500 | Ca6Cu6P8O32 | 12.021 | 5 | −516.92081 |  | 0.1160 |
| VASP | r2scan+rvv10 (spin) | 500 | Ca6Cu6P8O32 | 12.021 | 5 | −516.86555 |  | 0.0350 |
| VASP | r2scan+rvv10 (spin) | 600 | Ca6Cu6P8O32 | 12.021 | 14 | −516.97612 | −0.027 | 0.1096 |
| VASP | r2scan+rvv10 (spin) | 500 | O10P2Cu5 | 11.495 | 14 | −153.10725 |  | 0.5840 |
| VASP | r2scan+rvv10 (spin) | 600 | O10P2Cu5 | 11.125 | 14 | −153.20528 | −0.020 | 0.0248 |
| VASP | r2scan+rvv10 (spin) | 600 | O10P2Cu5 | 11.125 | 76 | −153.20523 | −0.021 | 0.0242 |
| VASP | r2scan+rvv10 | 500 | O10P2Cu5 | 11.125 | 31 | −152.05312 |  | 0.3846 |
| VASP | r2scan+rvv10 (spin) | 500 | O10P2Cu5 | 11.125 | 31 | −153.21377 |  | 0.0293 |
| VASP | r2scan+rvv10 (spin) | 500 | O10P2Cu5 | 11.125 | 31 | −153.28994 |  | 0.1359 |
| VASP | r2scan+rvv10 (spin) | 500 | O10P2Cu5 | 11.125 | 31 | −153.28667 |  | 0.2342 |
| VASP | r2scan+rvv10 (spin) | 500 | O10P2Cu5 | 11.125 | 31 | −153.32194 |  | 0.2050 |
| VASP | r2scan+rvv10 (spin) | 500 | O10P2Cu5 | 11.125 | 31 | −153.25912 |  | 0.1609 |
| VASP | r2scan+rvv10 (spin) | 500 | O20P4Cu10 | 11.125 | 16 | −306.66279 |  | 0.1964 |
| VASP | r2scan+rvv10 (spin) | 500 | O10P2Cu5 | 11.125 | 31 | −153.21227 |  | 0.0300 |
| VASP | r2scan+rvv10 (spin) | 600 | O10P2Cu5 | 11.100 | 10 | −153.32504 | −0.001 | 0.0166 |
| VASP | r2scan+rvv10 (spin) | 600 | O20P4Cu10 | 11.126 | 5 | −306.67096 | 0.039 | 0.0144 |
| VASP | r2scan+rvv10 (spin) | 500 | Ca4Cu4P8O28 | 11.849 | 6 | −429.49729 |  | 0.3191 |
| VASP | r2scan+rvv10 (spin) | 600 | Ca4Cu4P8O28 | 11.529 | 4 | −429.68714 | 0.140 | 0.0249 |
| VASP | r2scan+rvv10 | 500 | Ca4Cu4P8O28 | 11.529 | 6 | −427.51275 |  | 0.2536 |
| VASP | r2scan+rvv10 (spin) | 500 | Ca4Cu4P8O28 | 11.529 | 6 | −429.62881 |  | 0.0403 |
| VASP | r2scan+rvv10 (spin) | 500 | Ca4Cu4P8O28 | 11.529 | 6 | −429.62959 |  | 0.0361 |
| VASP | r2scan+rvv10 (spin) | 500 | Ca4Cu4P8O28 | 11.529 | 6 | −429.63223 |  | 0.0359 |
| VASP | r2scan+rvv10 (spin) | 600 | Ca4Cu4P8O28 | 11.529 | 17 | −429.69201 | 0.072 | 0.0276 |
| VASP | r2scan+rvv10 (spin) | 500 | Li4Cu4P4O16 | 9.932 | 10 | −243.60265 |  | 0.2986 |
| VASP | r2scan+rvv10 (spin) | 600 | Li4Cu4P4O16 | 9.725 | 7 | −243.68027 | 0.125 | 0.0300 |
| VASP | r2scan+rvv10 | 500 | Li4Cu4P4O16 | 9.725 | 10 | −241.80337 |  | 0.2558 |
| VASP | r2scan+rvv10 (spin) | 500 | Li4Cu4P4O16 | 9.725 | 10 | −243.64806 |  | 0.0280 |
| VASP | r2scan+rvv10 (spin) | 500 | Li4Cu4P4O16 | 9.725 | 10 | −243.65859 |  | 0.0319 |
| VASP | r2scan+rvv10 (spin) | 500 | Li4Cu4P4O16 | 9.725 | 10 | −243.64275 |  | 0.0275 |
| VASP | r2scan+rvv10 (spin) | 500 | Li4Cu4P4O16 | 9.725 | 10 | −243.65923 |  | 0.0336 |
| VASP | r2scan+rvv10 (spin) | 600 | Li4Cu4P4O16 | 9.725 | 30 | −243.69307 | 0.047 | 0.0300 |
| VASP | r2scan+rvv10 (spin) | 500 | Cu2O2 | 10.639 | 27 | −35.74220 |  | 0.0000 |
| VASP | r2scan+rvv10 (spin) | 600 | Cu2O2 | 10.641 | 42 | −35.72756 | 0.002 | 0.0000 |
| VASP | r2scan+rvv10 | 500 | Cu2O2 | 10.641 | 62 | −35.61375 |  | 0.0000 |
| VASP | r2scan+rvv10 (spin) | 500 | Cu2O2 | 10.641 | 62 | −35.74087 |  | 0.0000 |
| VASP | r2scan+rvv10 (spin) | 500 | Cu2O2 | 10.641 | 62 | −35.78934 |  | 0.0000 |
| VASP | r2scan+rvv10 (spin) | 500 | Cu4O4 | 10.641 | 36 | −71.57478 |  | 0.0000 |
| VASP | r2scan+rvv10 (spin) | 500 | Cu4O4 | 10.641 | 48 | −71.60812 |  | 0.1668 |
| VASP | r2scan+rvv10 (spin) | 500 | Cu2O2 | 10.641 | 80 | −35.74063 |  | 0.0000 |
| VASP | r2scan+rvv10 (spin) | 500 | Cu4O4 | 10.641 | 32 | −71.64009 |  | 0.0002 |
| VASP | r2scan+rvv10 (spin) | 500 | Cu2O2 | 10.641 | 64 | −35.73967 |  | 0.0000 |
| VASP | r2scan+rvv10 (spin) | 500 | Cu8O8 | 10.641 | 18 | −143.19284 |  | 0.0000 |
| VASP | r2scan+rvv10 (spin) | 600 | Cu4O4 | 10.657 | 17 | −71.61222 | −0.003 | 0.0031 |
| VASP | r2scan+rvv10 | 600 | Cu2O2 | 10.621 | 42 | −35.60783 | −0.052 | 0.0000 |
| VASP | r2scan+rvv10 | 600 | Cu2O2 | 10.621 | 392 | −35.60747 | −0.022 | 0.0000 |
| VASP | r2scan+rvv10 (spin) | 500 | Li6P2O8 | 9.560 | 12 | −130.10770 |  | 0.0732 |
| VASP | r2scan+rvv10 | 600 | Li6P2O8 | 9.485 | 10 | −130.15363 | 0.030 | 0.0209 |
| VASP | r2scan+rvv10 | 600 | Li6P2O8 | 9.485 | 36 | −130.15378 | 0.026 | 0.0209 |
